# Phonons of CsTl in DFT: Cs7K6Rb7Tl7N9

Calculated with VASP (r²SCAN+rVV10) and phonopy.

## The displacements

| Run | Atom | Displacement (Å) | Energy above the undisplaced cell (meV) | Restoring force over displacement (eV/Å²) | Electronic steps |
| --- | --- | --- | --- | --- | --- |
| 1 | Cs 1 | 0.0114 −0.0112 0.0120 | 0.18 | 0.869 | 11 |
| 2 | Cs 1 | −0.0114 0.0112 0.0120 | 0.16 | 0.845 | 11 |
| 3 | Cs 9 | 0.0114 −0.0112 0.0120 | 0.31 | 1.128 | 11 |
| 4 | Cs 9 | 0.0114 0.0112 0.0120 | 0.28 | 0.986 | 11 |
| 5 | Cs 17 | 0.0114 −0.0112 0.0120 | 0.25 | 1.368 | 11 |
| 6 | Cs 17 | 0.0114 0.0112 0.0120 | 0.11 | 0.962 | 11 |
| 7 | Tl 25 | 0.0114 −0.0112 0.0120 | 0.98 | 3.563 | 11 |
| 8 | Tl 25 | 0.0114 0.0112 0.0120 | 0.61 | 3.136 | 11 |
| 9 | Tl 33 | 0.0114 −0.0112 0.0120 | 0.34 | 1.935 | 11 |
| 10 | Tl 33 | 0.0114 0.0112 0.0120 | 0.71 | 4.282 | 11 |
| 11 | Tl 33 | −0.0114 0.0112 0.0120 | 0.16 | 1.613 | 11 |
| 12 | Cs 1 | −0.0114 0.0112 −0.0120 | 0.17 | 0.886 | 11 |
| 13 | Cs 1 | 0.0114 −0.0112 −0.0120 | 0.18 | 0.864 | 11 |
| 14 | Cs 9 | −0.0114 0.0112 −0.0120 | 0.14 | 1.138 | 11 |
| 15 | Cs 9 | −0.0114 −0.0112 −0.0120 | 0.12 | 0.988 | 11 |
| 16 | Cs 17 | −0.0114 0.0112 −0.0120 | 0.29 | 1.370 | 11 |
| 17 | Cs 17 | −0.0114 −0.0112 −0.0120 | 0.27 | 0.959 | 11 |
| 18 | Tl 25 | −0.0114 0.0112 −0.0120 | 0.46 | 3.638 | 11 |
| 19 | Tl 25 | −0.0114 −0.0112 −0.0120 | 0.65 | 3.145 | 11 |
| 20 | Tl 33 | −0.0114 0.0112 −0.0120 | 0.42 | 1.898 | 11 |
| 21 | Tl 33 | −0.0114 −0.0112 −0.0120 | 0.97 | 4.153 | 11 |
| 22 | Tl 33 | 0.0114 −0.0112 −0.0120 | 0.48 | 1.654 | 11 |

## The run that the report quotes

```
DAV:   5    -0.190243407301E+04   -0.17550E-02   -0.75897E-03  7576   0.477E-01    0.217E-01
DAV:   6    -0.190243382415E+04    0.24885E-03   -0.30239E-03  8864   0.247E-01    0.204E-01
DAV:   7    -0.190243390693E+04   -0.82774E-04   -0.25346E-04  7936   0.710E-02    0.403E-02
DAV:   8    -0.190243391363E+04   -0.66997E-05   -0.27732E-05  7592   0.191E-02    0.163E-02
DAV:   9    -0.190243390703E+04    0.65945E-05   -0.31015E-06  4160   0.846E-03    0.801E-03
DAV:  10    -0.190243390479E+04    0.22398E-05   -0.13059E-06  3504   0.581E-03    0.289E-03
DAV:  11    -0.190243390526E+04   -0.46327E-06   -0.57438E-07  3376   0.564E-03
   1 F= -.19024339E+04 E0= -.19024339E+04  d E =-.265017E-08
```

```
  FREE ENERGIE OF THE ION-ELECTRON SYSTEM (eV)
  ---------------------------------------------------
  free  energy   TOTEN  =     -1902.43390526 eV

  energy  without entropy=    -1902.43390525  energy(sigma->0) =    -1902.43390526
 POSITION                                       TOTAL-FORCE (eV/Angst)
 -----------------------------------------------------------------------------------
     -4.07808      4.56443     10.73520         0.000551      0.000159     -0.000284
      4.07808     -3.41214     10.73520         0.000041      0.000786     -0.000051
      4.07808      3.41214      6.44112        -0.000515     -0.000866      0.000436
      4.07808      3.41214     15.02928         0.003747      0.004385      0.002518
      4.07808     11.38871     15.02928         0.000026     -0.000254      0.000145
     12.23425      3.41214     15.02928        -0.000089     -0.000476      0.000108
      4.07808      4.56443     10.73520         0.000125      0.000598      0.000049
      4.07808      4.56443     19.32336         0.000881      0.001101     -0.000993
      2.90355      7.97657      8.58816        -0.007065     -0.000193     -0.000015
      2.90355      7.97657     17.17632        -0.003417     -0.001917     -0.000962
      5.25262      7.97657     12.88224         0.007930     -0.001455      0.002957
      5.25262      7.97657     21.47040         0.007260      0.000090     -0.000114
     -2.90355      7.97657      8.58816         0.007129     -0.000130      0.000057
      5.25262      0.00000      8.58816         0.006929      0.000209      0.000173
      2.90355     -0.00000      4.29408        -0.007138      0.000130      0.000446
      2.90355     -0.00000     12.88224        -0.006797      0.000394     -0.000282
      0.00000      4.82696     16.66213        -0.000043      0.002642      0.004031
      0.00000      4.82696      8.07397         0.000382      0.002506      0.004379
     -0.00000      3.14961     12.36805         0.000319     -0.002952      0.003752
      0.00000      3.14961      3.77989         0.000110     -0.002798      0.004448
      8.15616      4.82696     21.98460         0.000120      0.002941     -0.004095
      8.15616      4.82696     13.39643        -0.002894      0.004640      0.000436
      8.15616      3.14961     17.69051        -0.001294     -0.001379     -0.005141
      8.15616      3.14961      9.10235        -0.000178     -0.002741     -0.004058
      8.15616      7.25761     18.88162         0.026207      0.026345      0.021091
      8.15616      7.25761     10.29345        -0.000099      0.012972     -0.010155
      0.00000      8.69553     14.58753        -0.000153     -0.012946     -0.010215
      8.15617      0.71896     14.58753         0.000142     -0.013133     -0.010259
      0.00000      0.71896     15.47103         0.000152     -0.012914      0.010521
      0.00000      0.71896      6.88287         0.015165      0.004964      0.001885
     -0.00000      7.25761     11.17695        -0.000011      0.013003      0.010345
      8.15616     -0.71896     11.17695         0.000052      0.013136      0.010230
      6.41163      6.40428     16.53438        -0.058624     -0.050060     -0.030156
      6.40021      6.39311      7.93419        -0.001010      0.004325      0.007801
      1.75596      9.56003     12.22827         0.001114     -0.004198      0.007991
      9.91212      1.58346     12.22827         0.001150     -0.004174      0.007923
     14.55637      1.58346     17.83030        -0.001034     -0.004240     -0.007923
      6.40021      9.56003     17.83030        -0.000666      0.008956     -0.003372
      1.75596      6.39311     13.53621         0.000843      0.004526     -0.007933
      9.91212     -1.58346     13.53621         0.001240      0.004395     -0.007662
      1.75596      1.58346     17.83030         0.001117     -0.004077     -0.007965
      1.75596      1.58346      9.24213         0.001843     -0.002610     -0.005539
     -1.75596      6.39311     13.53621        -0.000892      0.004605     -0.007923
      6.40021     -1.58346     13.53621        -0.000928      0.004328     -0.007968
      1.75596     -1.58346      7.93419         0.009271      0.005180      0.007373
     -6.40021      6.39311      7.93419         0.001009      0.004245      0.008015
     -1.75596      9.56003     12.22827        -0.000982     -0.004139      0.007899
      6.40021      1.58346     12.22827        -0.001022     -0.003909      0.008056
 -----------------------------------------------------------------------------------
    total drift:                               -0.000299      0.000101      0.000079
```

## Frequencies at the wave vectors that the supercell holds, in THz

(0.500, 0.500, 0.500): 0.40 0.40 0.53 0.53 0.57 0.57 0.65 0.65 0.75 0.75 0.79 0.79 0.83 0.83 0.84 0.84 0.90 0.90 0.91 0.91 1.05 1.05 1.06 1.06 1.12 1.12 1.16 1.16 1.26 1.26 1.27 1.27 1.30 1.30 1.35 1.35 1.42 1.42 1.43 1.43 1.45 1.45 1.54 1.54 1.55 1.55 1.66 1.66 1.67 1.67 1.80 1.80 1.85 1.85 1.93 1.93 2.13 2.13 2.20 2.20 2.29 2.29 2.40 2.40 2.42 2.42 2.84 2.84 2.90 2.90 3.16 3.16
